# Thermoelectric transport: SrCoCu3O4, polymorph S134

The nominal charges in SrCoCu3O4 are Sr +2, Co +3, Cu +1 and O -2.

Seebeck coefficient from the bands alone at 300 K, by net doping, for S134 with a gap of 0.86 eV, in μV/K (VASP, r²SCAN+U without spin–orbit coupling; BoltzTraP2; ± is the largest change with a tenth of the k-points left out)
| State | Carriers | 10¹⁸ per cm³ | 10¹⁹ | 10²⁰ | 10¹⁹, with the rate following the density of states |
| --- | --- | --- | --- | --- | --- |
| S134 | holes (too heavy for band transport) | +650 | +452 ± 2 | +258 | +394 |
| S134 | electrons (too heavy for band transport) | −616 | −418 ± 2 | −224 | −339 |

Spins
U − J is 4 eV on Co d, as fixed by matching half of HSE06's gap in this compound. The moments were started parallel, as in the lowest of the calculated orders, though those were compared in another arrangement of the atoms, and the cell ended with 16.0 μB. That state is kept at every temperature. That parts the two spins' edges by 65 meV for holes and 855 meV for electrons. Once heat disorders the moments both spins would count alike, which can double a band's effective density of states and add up to (k/e) ln 2 to the size of its Seebeck coefficient.

No power factor or zT
Neither is given for holes and electrons, since their scattering wasn't calculated.
